# Self-consistent phonons for S3: RbCu2BO3

Its self-consistent runs, the preliminary ones and those for corrections included. Energies and band edges depend on the cutoff and k-points, and different programs and functionals share no zero. A gap that is reported also takes in k-points off these meshes
| Program | Functional | Cutoff (eV) | Cell | Å³/atom | k-points | Energy (eV) | Band edges on its mesh (eV) | Pressure (GPa) | Largest force (eV/Å) |
| --- | --- | --- | --- | --- | --- | --- | --- | --- | --- |
| Our DFT code | r2scan+rvv10 | 500 | Rb4Cu8B4O12 | 16.027 | 10 | −73603.62254 | 6.2269 8.0711 | −0.107 | 0.0712 |
| Our DFT code | r2scan+rvv10 | 500 | Rb4Cu8B4O12 | 15.980 | 10 | −73603.62372 | 6.2596 8.1113 | −0.002 | 0.0052 |
| Our DFT code | r2scan+rvv10 | 500 | Rb4Cu8B4O12 | 15.980 | 24 | −73603.62391 | 6.2596 8.1113 | −0.002 | 0.0052 |
| Our DFT code | r2scan+rvv10 | 500 | Rb4Cu8B4O12 | 15.980 | 16 | −73603.62387 | 6.2107 8.1820 | −0.002 | 0.0052 |
| Our DFT code | r2scan+rvv10 | 500 | Rb8Cu16B8O24 | 16.159 | 8 | −147203.83441 | 6.0910 7.8649 | −0.614 | 5.0457 |
| Our DFT code | r2scan+rvv10 | 500 | Rb8Cu16B8O24 | 16.159 | 8 | −147204.22565 | 6.0774 7.9100 | −0.045 | 4.5018 |
| Our DFT code | r2scan+rvv10 | 500 | Rb8Cu16B8O24 | 16.159 | 8 | −147204.18574 | 6.0852 7.9228 | −0.511 | 6.8084 |
| Our DFT code | r2scan+rvv10 | 500 | Rb8Cu16B8O24 | 16.159 | 8 | −147204.37181 | 6.1149 7.9575 | −0.961 | 3.6894 |
| Our DFT code | r2scan+rvv10 | 500 | Rb8Cu16B8O24 | 16.159 | 8 | −147203.37363 | 6.0648 7.9653 | −0.588 | 7.0996 |
| Our DFT code | r2scan+rvv10 | 500 | Rb8Cu16B8O24 | 16.159 | 8 | −147203.77357 | 6.1506 7.9665 | 0.401 | 4.7252 |
| Our DFT code | r2scan+rvv10 | 500 | Rb8Cu16B8O24 | 16.159 | 8 | −147204.47018 | 6.0834 7.9480 | −0.838 | 3.3945 |
| Our DFT code | r2scan+rvv10 | 500 | Rb8Cu16B8O24 | 16.159 | 8 | −147204.52454 | 6.0957 7.9501 | 0.259 | 3.5389 |
| Our DFT code | r2scan+rvv10 | 500 | Rb8Cu16B8O24 | 16.159 | 8 | −147204.55394 | 6.0891 8.0374 | 0.229 | 5.7022 |
| Our DFT code | r2scan+rvv10 | 500 | Rb8Cu16B8O24 | 16.159 | 8 | −147203.72167 | 6.0514 7.9780 | −1.010 | 4.8485 |
| Our DFT code | r2scan+rvv10 | 500 | Rb8Cu16B8O24 | 16.159 | 8 | −147203.97852 | 6.0732 7.9261 | 0.098 | 4.7602 |
| Our DFT code | r2scan+rvv10 | 500 | Rb8Cu16B8O24 | 16.159 | 8 | −147203.93474 | 6.1183 7.9358 | 0.310 | 4.9725 |
| Our DFT code | r2scan+rvv10 | 500 | Rb8Cu16B8O24 | 16.159 | 8 | −147203.97300 | 6.0911 7.9785 | 1.390 | 5.7079 |
| Our DFT code | r2scan+rvv10 | 500 | Rb8Cu16B8O24 | 16.159 | 8 | −147203.68370 | 6.1573 7.9149 | −0.171 | 4.5461 |
